# Carrier masses: Cs3ReS3F, polymorph S8

The nominal charges in Cs3ReS3F are Cs +1, Re +4, S -2 and F -1.

Band edges (VASP, r²SCAN without spin–orbit coupling; interpolated by BoltzTraP2)
| State | Share that it stands for at 300 K | k-points | Valence top (eV) | Conduction bottom (eV) | Gap (eV) | Fit's miss at held-out points (meV) |
| --- | --- | --- | --- | --- | --- | --- |
| S8 | 1.00 | 65 | 3.262 | 4.481 | 1.219 | 2.0 |

Effective masses at 300 K and a net doping of 10¹⁷ per cm³, in mₑ (BoltzTraP2; the conductivity mass is the harmonic mean of three perpendicular axes; k and [u v w], a lattice direction within 8°, refer to the cell that was run, which may be oblique and unlike the conventional one, and directions in round brackets are Cartesian in its frame; ± is the largest change with a tenth of the k-points left out)
| State | Carriers | Edge's character in the run that relaxed the cell | Edge at k | Valleys there, with spin | Band's width (eV) | Conductivity mass | Lightest | Heaviest | Density-of-states mass |
| --- | --- | --- | --- | --- | --- | --- | --- | --- | --- |
| S8 | holes | Re d 56%, S p 33% | (0.5, 0, 0) | 2 (this point's 2 copies count as 1, since barriers of under 15 meV part them) | 0.32 | 3.30 ± 0.01 | 1.1 along [−1 0 0] | over 30 along [−1 2 0] | 9.1 |
| S8 | electrons | Re d 66%, S p 16% | (0, 0, 0) | 2 | 0.35 | 1.30 ± 0.04 | 0.80 along [0 0 −1] | 2.0 along [−1 0 0] | 1.3 |

The undoped crystal, with the gap for atoms at rest widened by 1.46 eV, as the dielectric-dependent hybrid of r²SCAN widens it
| State | T (K) | Gap (eV) | N_c (per cm³) | N_v (per cm³) | Carriers of each kind (per cm³) |
| --- | --- | --- | --- | --- | --- |
| S8 | 300 | 2.67 | 3.7×10¹⁹ | 6.8×10²⁰ | 0.0055 |
| S8 | 600 | 2.67 | 1.3×10²⁰ | 1.1×10²¹ | 2.2×10⁹ |
| S8 | 900 | 2.67 | 2.9×10²⁰ | 1.4×10²¹ | 2.1×10¹³ |

The doped crystal at 300 K with one time between collisions (none for a conductivity mass over 3, and no Hall factor across an axis with such a mass)
| State | Carriers | Hall factor at 10¹⁷, for a field along the lightest, middle and heaviest axes |
| --- | --- | --- |
| S8 | electrons | 1.01, 0.98, 1.00 |

No mobility from the Boltzmann equation
For holes: The holes' conductivity mass is over 3 electron masses, so they would go only about an atomic spacing between collisions, and band transport doesn't describe them.
For electrons: It would need the static permittivity and the elastic constants of this cell from DFT.

Wall time and hardware
VASP, r²SCAN, the density and the bands at 65 k-points, with their fit; 32 atoms; 3306 s on 16 CPUs (AMD EPYC)
BoltzTraP2, four fits of the bands with their transport sums; 32 atoms; 12 s on 4 CPUs (Intel Xeon @ 2.80GHz)
BoltzTraP2, one fit with the sums for the Hall factor; 32 atoms; 5 s on 16 CPUs (AMD EPYC)
